# Self-consistent phonons for F1-1: MgGa2Ge20

Its self-consistent runs, the preliminary ones and those for corrections included. Energies and band edges depend on the cutoff and k-points, and different programs and functionals share no zero. A gap that is reported also takes in k-points off these meshes
| Program | Functional | Cutoff (eV) | Cell | Å³/atom | k-points | Energy (eV) | Band edges on its mesh (eV) | Pressure (GPa) | Largest force (eV/Å) |
| --- | --- | --- | --- | --- | --- | --- | --- | --- | --- |
| Our DFT code | r2scan+rvv10 | 500 | Mg1Ga2Ge20 | 22.527 | 8 | −95538.09784 |  | −1.153 | 0.0804 |
| Our DFT code | r2scan+rvv10 | 500 | Mg1Ga2Ge20 | 22.161 | 14 | −95538.21814 |  | 0.000 | 0.0037 |
| Our DFT code | r2scan+rvv10 | 500 | Mg1Ga2Ge20 | 22.161 | 24 | −95538.23063 |  | 0.015 | 0.0088 |
| Our DFT code | r2scan+rvv10 | 500 | Mg1Ga2Ge20 | 22.161 | 50 | −95538.23469 |  | 0.022 | 0.0241 |
| Our DFT code | r2scan+rvv10 | 500 | Mg4Ga8Ge80 | 22.324 | 13 | −382148.37853 | 8.3698 8.5125 | −0.257 | 2.0498 |
| Our DFT code | r2scan+rvv10 | 500 | Mg4Ga8Ge80 | 22.324 | 13 | −382148.73094 | 8.4488 8.5794 | −0.215 | 2.1368 |
| Our DFT code | r2scan+rvv10 | 500 | Mg4Ga8Ge80 | 22.324 | 13 | −382148.10340 | 8.3917 8.4256 | −0.269 | 2.4776 |
| Our DFT code | r2scan+rvv10 | 500 | Mg4Ga8Ge80 | 22.324 | 13 | −382148.54678 | 8.3440 8.5358 | −0.196 | 2.0119 |
| Our DFT code | r2scan+rvv10 | 500 | Mg4Ga8Ge80 | 22.324 | 13 | −382149.03940 | 8.3748 8.4925 | −0.319 | 1.4567 |
| Our DFT code | r2scan+rvv10 | 500 | Mg4Ga8Ge80 | 22.324 | 13 | −382148.76702 | 8.4296 8.5765 | −0.240 | 1.6577 |
| Our DFT code | r2scan+rvv10 | 500 | Mg4Ga8Ge80 | 22.324 | 13 | −382148.00015 | 8.3923 8.5982 | −0.152 | 1.8561 |
| Our DFT code | r2scan+rvv10 | 500 | Mg4Ga8Ge80 | 22.324 | 13 | −382148.66749 | 8.4098 8.5992 | −0.288 | 2.6292 |
| Our DFT code | r2scan+rvv10 | 500 | Mg4Ga8Ge80 | 22.324 | 13 | −382148.00741 | 8.4631 8.5834 | −0.202 | 2.5348 |
| Our DFT code | r2scan+rvv10 | 500 | Mg4Ga8Ge80 | 22.324 | 13 | −382148.06514 | 8.4187 8.5645 | −0.275 | 2.1332 |
| Our DFT code | r2scan+rvv10 | 500 | Mg4Ga8Ge80 | 22.324 | 13 | −382147.76261 | 8.3888 8.5335 | −0.239 | 1.7638 |
| Our DFT code | r2scan+rvv10 | 500 | Mg4Ga8Ge80 | 22.324 | 13 | −382148.44484 | 8.4272 8.4605 | −0.309 | 1.9935 |
| Our DFT code | r2scan+rvv10 | 500 | Mg4Ga8Ge80 | 22.324 | 13 | −382148.27048 | 8.4507 8.6082 | −0.121 | 2.4198 |
| Our DFT code | r2scan+rvv10 | 500 | Mg4Ga8Ge80 | 22.324 | 13 | −382148.73522 | 8.4002 8.5842 | −0.217 | 2.1699 |

Further known sources of error: the cell's limited size.
